# A search for the first reaction for F3-15: ZnFeNiI6

Its self-consistent runs, the preliminary ones and those for corrections included. Energies and band edges depend on the cutoff and k-points, and different programs and functionals share no zero
| Program | Functional | Cutoff (eV) | Cell | Å³/atom | k-points | Energy (eV) | Pressure (GPa) | Largest force (eV/Å) |
| --- | --- | --- | --- | --- | --- | --- | --- | --- |
| VASP | r2scan+rvv10 (spin) | 500 | Fe2I4 | 43.465 | 6 | −129.61739 |  | 0.1242 |
| VASP | r2scan+rvv10 (spin) | 600 | Fe2I4 | 36.741 | 6 | −129.87530 | −0.025 | 0.0017 |
| VASP | r2scan+rvv10 (spin) | 600 | Fe2I4 | 36.615 | 6 | −129.87542 | 0.017 | 0.0024 |
| VASP | r2scan+rvv10 | 500 | Fe2I4 | 36.615 | 8 | −125.09241 |  | 1.5172 |
| VASP | r2scan+rvv10 (spin) | 500 | Fe2I4 | 36.615 | 8 | −129.78025 |  | 0.0238 |
| VASP | r2scan+rvv10 (spin) | 500 | Fe2I4 | 36.615 | 8 | −129.34293 |  | 0.2015 |
| VASP | r2scan+rvv10 (spin) | 500 | Fe4I8 | 36.615 | 8 | −259.59832 |  | 0.0259 |
| VASP | r2scan+rvv10 (spin) | 500 | Fe2I4 | 36.615 | 12 | −129.78137 |  | 0.0242 |
| VASP | r2scan+rvv10 (spin) | 500 | Fe4I8 | 36.615 | 10 | −258.79277 |  | 0.6674 |
| VASP | r2scan+rvv10 (spin) | 500 | Fe2I4 | 36.615 | 11 | −129.77487 |  | 0.0197 |
| VASP | r2scan+rvv10 (spin) | 500 | Fe4I8 | 36.615 | 6 | −259.57668 |  | 0.0182 |
| VASP | r2scan+rvv10 (spin) | 500 | Fe2I4 | 36.615 | 8 | −129.77435 |  | 0.0204 |
| VASP | r2scan+rvv10 (spin) | 600 | Fe4I8 | 36.615 | 21 | −259.84224 | −0.107 | 0.0173 |
| VASP | r2scan+rvv10 (spin) | 500 | Fe2I4 | 43.465 | 15 | −129.62694 |  | 0.1186 |
| VASP | r2scan+rvv10 (spin) | 500 | Fe2I4 | 43.465 | 15 | −129.21997 |  | 0.0647 |
| VASP | r2scan+rvv10 (spin) | 500 | Fe4I8 | 43.465 | 18 | −258.47339 |  | 0.6695 |
| VASP | r2scan+rvv10 (spin) | 500 | Fe2I4 | 43.465 | 17 | −129.62748 |  | 0.1183 |
| VASP | r2scan+rvv10 (spin) | 500 | Ni1I2 | 31.645 | 10 | −62.00723 |  | 0.0360 |
| VASP | r2scan+rvv10 (spin) | 600 | Ni1I2 | 30.283 | 8 | −62.02016 | −0.007 | 0.0027 |
| VASP | r2scan+rvv10 (spin) | 600 | Ni1I2 | 29.534 | 10 | −62.05691 | 0.017 | 0.0041 |
| VASP | r2scan+rvv10 (spin) | 600 | Ni1I2 | 29.534 | 35 | −62.05721 | 0.094 | 0.0042 |
| VASP | r2scan+rvv10 | 500 | Ni1I2 | 29.534 | 16 | −61.14193 |  | 0.2919 |
| VASP | r2scan+rvv10 (spin) | 500 | Ni1I2 | 29.534 | 16 | −62.02269 |  | 0.0076 |
| VASP | r2scan+rvv10 (spin) | 500 | Ni2I4 | 29.534 | 20 | −123.99535 |  | 0.0315 |
| VASP | r2scan+rvv10 (spin) | 500 | Ni2I4 | 29.534 | 10 | −124.07181 |  | 0.0056 |
| VASP | r2scan+rvv10 (spin) | 500 | Ni1I2 | 29.534 | 20 | −62.02519 |  | 0.0069 |
| VASP | r2scan+rvv10 (spin) | 500 | Ni2I4 | 29.534 | 21 | −124.01363 |  | 0.0403 |
| VASP | r2scan+rvv10 (spin) | 600 | Ni2I4 | 29.534 | 20 | −124.13534 | 0.014 | 0.0090 |
| VASP | r2scan+rvv10 (spin) | 500 | Zn16I32 | 40.875 | 3 | −946.56998 |  | 0.0246 |
| VASP | r2scan+rvv10 | 600 | Zn16I32 | 37.110 | 3 | −947.02758 | 0.010 | 0.0021 |
| VASP | r2scan+rvv10 | 600 | Zn16I32 | 37.110 | 5 | −947.13273 | −0.061 | 0.0105 |
| VASP | r2scan+rvv10 (spin) | 500 | Fe2I6 | 38.989 | 4 | −178.51815 |  | 0.0812 |
| VASP | r2scan+rvv10 (spin) | 600 | Fe2I6 | 35.131 | 4 | −178.76356 | 0.003 | 0.0018 |
| VASP | r2scan+rvv10 (spin) | 600 | Fe2I6 | 35.190 | 5 | −178.76400 | 0.016 | 0.0154 |
| VASP | r2scan+rvv10 (spin) | 600 | Fe2I6 | 35.190 | 24 | −178.76376 | 0.023 | 0.0191 |
| VASP | r2scan+rvv10 | 500 | Fe2I6 | 35.190 | 10 | −175.36182 |  | 1.1363 |
| VASP | r2scan+rvv10 (spin) | 500 | Fe2I6 | 35.190 | 10 | −178.63214 |  | 0.0150 |
| VASP | r2scan+rvv10 (spin) | 500 | Fe2I6 | 35.190 | 10 | −178.64257 |  | 0.0370 |
| VASP | r2scan+rvv10 (spin) | 500 | Fe4I12 | 35.190 | 5 | −357.33548 |  | 0.0185 |
| VASP | r2scan+rvv10 (spin) | 500 | Fe4I12 | 35.190 | 5 | −357.27502 |  | 0.0396 |
| VASP | r2scan+rvv10 (spin) | 600 | Fe4I12 | 35.190 | 9 | −357.60019 | −0.090 | 0.0166 |
| VASP | r2scan+rvv10 (spin) | 500 | Fe4O6 | 10.229 | 13 | −111.10627 |  | 0.0813 |
| VASP | r2scan+rvv10 (spin) | 600 | Fe4O6 | 10.246 | 13 | −111.38241 | 0.034 | 0.0098 |
| VASP | r2scan+rvv10 (spin) | 600 | Fe4O6 | 10.246 | 32 | −111.38109 | 0.055 | 0.0086 |
| VASP | r2scan+rvv10 | 500 | Fe4O6 | 10.246 | 16 | −105.29648 |  | 0.7255 |
| VASP | r2scan+rvv10 (spin) | 500 | Fe4O6 | 10.246 | 16 | −111.11300 |  | 0.0346 |
| VASP | r2scan+rvv10 (spin) | 500 | Fe4O6 | 10.246 | 16 | −112.62834 |  | 0.1561 |
| VASP | r2scan+rvv10 (spin) | 500 | Fe4O6 | 10.246 | 16 | −112.04522 |  | 0.2170 |
| VASP | r2scan+rvv10 (spin) | 500 | Fe4O6 | 10.246 | 16 | −111.85768 |  | 0.4342 |
| VASP | r2scan+rvv10 (spin) | 500 | Fe8O12 | 10.246 | 20 | −223.94568 |  | 0.2150 |
| VASP | r2scan+rvv10 (spin) | 500 | Fe8O12 | 10.246 | 20 | −224.32247 |  | 0.3780 |
| VASP | r2scan+rvv10 (spin) | 600 | Fe4O6 | 9.866 | 6 | −113.00784 | 0.116 | 0.0029 |
| VASP | r2scan+rvv10 (spin) | 500 | Fe2I6 | 49.142 | 10 | −178.20136 |  | 0.0870 |
| VASP | r2scan+rvv10 (spin) | 600 | Fe2I6 | 40.838 | 10 | −178.58384 | 0.001 | 0.0146 |
| VASP | r2scan+rvv10 (spin) | 600 | Fe2I6 | 40.839 | 10 | −178.58525 | 0.008 | 0.0031 |
| VASP | r2scan+rvv10 (spin) | 600 | Fe2I6 | 40.839 | 52 | −178.58567 | 0.011 | 0.0021 |
| VASP | r2scan+rvv10 | 500 | Fe2I6 | 40.839 | 16 | −173.52642 |  | 1.5539 |
| VASP | r2scan+rvv10 (spin) | 500 | Fe2I6 | 40.839 | 16 | −178.44855 |  | 0.0125 |
| VASP | r2scan+rvv10 (spin) | 500 | Fe2I6 | 40.839 | 16 | −178.48418 |  | 0.0298 |
| VASP | r2scan+rvv10 (spin) | 500 | Fe4I12 | 40.839 | 8 | −357.26362 |  | 0.2077 |
| VASP | r2scan+rvv10 (spin) | 500 | Fe4I12 | 40.839 | 8 | −357.26181 |  | 0.2131 |
| VASP | r2scan+rvv10 (spin) | 500 | Fe4I12 | 40.839 | 10 | −357.24949 |  | 0.2130 |
| VASP | r2scan+rvv10 (spin) | 500 | Fe2I6 | 40.839 | 19 | −178.44883 |  | 0.0128 |
| VASP | r2scan+rvv10 (spin) | 500 | Fe4I12 | 40.839 | 10 | −357.27896 |  | 0.2056 |
| VASP | r2scan+rvv10 (spin) | 600 | Fe4I12 | 40.109 | 6 | −357.58528 | −0.006 | 0.0127 |
| VASP | r2scan+rvv10 (spin) | 600 | Fe4I12 | 40.109 | 22 | −357.58525 | 0.008 | 0.0123 |
| VASP | r2scan+rvv10 (spin) | 500 | Fe2I6 | 49.142 | 19 | −178.20208 |  | 0.0874 |
| VASP | r2scan+rvv10 (spin) | 500 | Fe2I6 | 49.142 | 19 | −178.21938 |  | 0.0851 |
| VASP | r2scan+rvv10 (spin) | 500 | Fe4I12 | 49.142 | 14 | −356.71217 |  | 0.1888 |
| VASP | r2scan+rvv10 (spin) | 500 | Fe2I6 | 49.142 | 26 | −178.20209 |  | 0.0872 |
| VASP | r2scan+rvv10 (spin) | 500 | Ni1I2 | 30.464 | 12 | −62.01388 |  | 0.0342 |
| VASP | r2scan+rvv10 (spin) | 600 | Ni1I2 | 29.990 | 7 | −62.04809 | 0.001 | 0.0044 |
| VASP | r2scan+rvv10 | 500 | Ni1I2 | 29.990 | 12 | −61.15229 |  | 0.3472 |
| VASP | r2scan+rvv10 (spin) | 500 | Ni1I2 | 29.990 | 12 | −62.01650 |  | 0.0013 |
| VASP | r2scan+rvv10 (spin) | 500 | Ni2I4 | 29.990 | 13 | −123.99461 |  | 0.0367 |
| VASP | r2scan+rvv10 (spin) | 500 | Ni1I2 | 29.990 | 14 | −62.02180 |  | 0.0001 |
| VASP | r2scan+rvv10 (spin) | 500 | Ni2I4 | 29.990 | 7 | −124.05847 |  | 0.0094 |
| VASP | r2scan+rvv10 (spin) | 500 | Ni2I4 | 29.990 | 16 | −123.99955 |  | 0.0408 |
| VASP | r2scan+rvv10 (spin) | 600 | Ni2I4 | 29.990 | 19 | −124.12655 | −0.175 | 0.0134 |
